# Phonons of CuI in DFT: ZnCr2CuI2Br8

Calculated with VASP (r²SCAN+rVV10) and phonopy.

## The displacements

| Run | Atom | Displacement (Å) | Energy above the undisplaced cell (meV) | Restoring force over displacement (eV/Å²) | Electronic steps |
| --- | --- | --- | --- | --- | --- |
| 1 | Cu 1 | 0.0065 −0.0113 −0.0152 | 1.46 | 2.637 | 16 |
| 2 | Cu 10 | 0.0065 −0.0113 −0.0152 | −0.32 | 3.176 | 13 |
| 3 | I 37 | 0.0065 −0.0113 −0.0152 | 1.59 | 5.474 | 16 |
| 4 | I 46 | 0.0065 −0.0113 −0.0152 | 0.45 | 5.280 | 16 |
| 5 | Cu 1 | −0.0065 0.0113 0.0152 | −0.37 | 3.190 | 14 |
| 6 | Cu 10 | −0.0065 0.0113 0.0152 | 1.40 | 2.604 | 18 |
| 7 | I 37 | −0.0065 0.0113 0.0152 | 0.49 | 5.377 | 14 |
| 8 | I 46 | −0.0065 0.0113 0.0152 | 1.61 | 5.295 | 17 |

## The run that the report quotes

```
DAV:  10    -0.126568113794E+04    0.16938E-03   -0.59784E-04  1200   0.234E-01    0.161E-01
DAV:  11    -0.126568110677E+04    0.31171E-04   -0.21407E-04  1288   0.525E-02    0.120E-01
DAV:  12    -0.126568108959E+04    0.17186E-04   -0.26646E-05   888   0.469E-02    0.106E-01
DAV:  13    -0.126568106468E+04    0.24911E-04   -0.30499E-05  1088   0.323E-02    0.868E-02
DAV:  14    -0.126568104363E+04    0.21042E-04   -0.51365E-05  1336   0.261E-02    0.524E-02
DAV:  15    -0.126568104069E+04    0.29435E-05   -0.75974E-06   568   0.136E-02    0.403E-02
DAV:  16    -0.126568103965E+04    0.10382E-05   -0.36826E-06   464   0.619E-03
   1 F= -.12656810E+04 E0= -.12656810E+04  d E =-.110971E-14
```

```
  FREE ENERGIE OF THE ION-ELECTRON SYSTEM (eV)
  ---------------------------------------------------
  free  energy   TOTEN  =     -1265.68103965 eV

  energy  without entropy=    -1265.68103965  energy(sigma->0) =    -1265.68103965
 POSITION                                       TOTAL-FORCE (eV/Angst)
 -----------------------------------------------------------------------------------
      0.00000      0.00000     -9.67525         0.000075      0.000025      0.062294
     -2.05206    -10.66284     -9.67525         0.000031      0.000094      0.062037
      2.05206    -10.66284     -9.67525        -0.000110      0.000093      0.062160
      4.10413     -7.10856     -9.67525        -0.000138      0.000041      0.061916
     -4.10413     -7.10856     -9.67525         0.000168      0.000017      0.061954
      0.00000     -7.10856     -9.67525        -0.000070      0.000077      0.061892
      2.05206     -3.55428     -9.67525        -0.000033     -0.000110      0.061950
     -0.00000    -14.21712     -9.67525        -0.000037     -0.000018      0.061800
     -2.05206     -3.55428     -9.67525         0.000085     -0.000180      0.061951
     -0.00000    -18.95615     -8.32873        -0.000053     -0.000162     -0.058566
     -2.05207     -8.29332     -8.32873        -0.000084     -0.000066     -0.058798
      2.05206     -8.29332     -8.32873         0.000069      0.000045     -0.058808
     -2.05207    -15.40187     -8.32873        -0.000063      0.000031     -0.058692
      2.05206    -15.40187     -8.32873         0.000055      0.000006     -0.058594
     -0.00000     -4.73904     -8.32873         0.000012      0.000061     -0.058790
     -4.10413    -11.84760     -8.32873        -0.000074      0.000014     -0.058625
     -0.00000    -11.84760     -8.32873        -0.000087     -0.000030     -0.058810
      4.10413    -11.84760     -8.32873         0.000138      0.000053     -0.058589
     -4.10413     -9.47808     -1.12646         0.013164      0.008062     -0.064421
      0.00000     -9.47808     -1.12646        -0.000513      0.000176     -0.058975
      4.10413     -9.47808     -1.12646        -0.002268      0.001493     -0.057032
      0.00000    -16.58664     -1.12646         0.000196      0.000539     -0.059191
     -2.05206     -5.92380     -1.12646         0.000533      0.000274     -0.059314
      2.05207     -5.92380     -1.12646        -0.000708      0.000733     -0.059202
     -2.05206    -13.03236     -1.12646        -0.000328     -0.000003     -0.058679
      2.05207    -13.03236     -1.12646         0.000086     -0.000320     -0.058952
      0.00000     -2.36952     -1.12646        -0.000208     -0.029264     -0.072522
      0.00000      0.00000     -2.47299        -0.002679      0.004642      0.011569
     -2.05206    -10.66284     -2.47299        -0.000415      0.000336      0.061439
      2.05206    -10.66284     -2.47299        -0.000015     -0.000013      0.061374
      4.10413     -7.10856     -2.47299        -0.000097     -0.000050      0.061366
     -4.10413     -7.10856     -2.47299         0.000144     -0.000622      0.061538
      0.00000     -7.10856     -2.47299        -0.000010     -0.000041      0.061765
      2.05206     -3.55428     -2.47299        -0.001039      0.000457      0.061591
     -0.00000    -14.21712     -2.47299        -0.000035      0.000131      0.061711
     -2.05206     -3.55428     -2.47299         0.001060      0.000466      0.061642
      0.00650     -0.01125    -14.31799        -0.026988      0.048003      0.134819
     -2.05206    -10.66284    -14.30278         0.005457      0.000926      0.036706
      2.05206    -10.66284    -14.30278         0.006239      0.001009      0.036818
      4.10413     -7.10856    -14.30278         0.005803     -0.010222      0.036952
     -4.10413     -7.10856    -14.30278        -0.003808     -0.004615      0.037031
      0.00000     -7.10856    -14.30278        -0.000028     -0.000032      0.035946
      2.05206     -3.55428    -14.30278         0.005979     -0.009832      0.036773
     -0.00000    -14.21712    -14.30278         0.000090     -0.000036      0.035972
     -2.05206     -3.55428    -14.30278        -0.003942     -0.004384      0.036876
     -0.00000    -18.95615    -10.90683        -0.000027     -0.001968     -0.042057
     -2.05207     -8.29332    -10.90683         0.000043      0.000024     -0.038940
      2.05206     -8.29332    -10.90683         0.000030      0.000104     -0.039069
     -2.05207    -15.40187    -10.90683        -0.000013      0.000122     -0.039140
      2.05206    -15.40187    -10.90683         0.000000      0.000157     -0.039233
     -0.00000     -4.73904    -10.90683         0.000006      0.000048     -0.038986
     -4.10413    -11.84760    -10.90683        -0.000334      0.000257     -0.039761
     -0.00000    -11.84760    -10.90683        -0.000043     -0.000046     -0.039177
      4.10413    -11.84760    -10.90683         0.001020      0.000619     -0.041101
     -4.10413     -9.47808     -3.70456         0.005573      0.003284     -0.048430
      0.00000     -9.47808     -3.70456        -0.000013     -0.000207     -0.038580
      4.10413     -9.47808     -3.70456        -0.001961      0.001136     -0.043678
      0.00000    -16.58664     -3.70456        -0.000068     -0.000012     -0.038609
     -2.05206     -5.92380     -3.70456        -0.000154     -0.000055     -0.038502
      2.05207     -5.92380     -3.70456         0.000248     -0.000103     -0.038550
     -2.05206    -13.03236     -3.70456         0.000270     -0.000033     -0.038872
      2.05207    -13.03236     -3.70456        -0.000251      0.000042     -0.038632
      0.00000     -2.36952     -3.70456        -0.000037     -0.010664     -0.053116
      0.00000      0.00000     -7.10051         0.000111      0.000004      0.035777
     -2.05206    -10.66284     -7.10051        -0.000070     -0.000008      0.035595
      2.05206    -10.66284     -7.10051         0.000114     -0.000110      0.035816
      4.10413     -7.10856     -7.10051         0.000251     -0.000138      0.035571
     -4.10413     -7.10856     -7.10051        -0.000170     -0.000147      0.035584
      0.00000     -7.10856     -7.10051        -0.000072     -0.000027      0.036010
      2.05206     -3.55428     -7.10051         0.000070     -0.000018      0.035486
     -0.00000    -14.21712     -7.10051         0.000052     -0.000067      0.035827
     -2.05206     -3.55428     -7.10051        -0.000131      0.000002      0.035485
 -----------------------------------------------------------------------------------
    total drift:                                0.000097     -0.000266     -0.009498
```

## Frequencies at the wave vectors that the supercell holds, in THz

(0.333, 0.000, 0.000): 1.01 1.06 1.12 1.15 1.21 1.24 1.83 1.99 2.17 2.20 2.68 2.73 2.90 2.94 3.48 3.53 3.54 3.55 3.86 3.87 4.78 4.83 5.00 5.09

(−0.333, −0.333, 0.000): 1.42 1.42 1.53 1.68 1.82 1.82 1.84 1.84 2.50 2.50 2.51 2.55 3.31 3.31 3.60 3.61 3.61 3.64 3.96 3.96 4.88 4.88 4.97 4.98

Further known sources of error: the cutoff or the Fourier grid; the mesh of k-points or wave vectors.
